# Inelastic neutron scattering: KRbTlV3Cl9, polymorph S1264

The nominal charges in KRbTlV3Cl9 are K +1, Rb +1, Tl +1, V +2 and Cl -1.

Inelastic neutron scattering of polymorph S1264: peaks of a powder's coherent one-phonon spectrum at 20 K, from the learned potential's phonons, averaged over Q from 2 to 10 1/Å
A peak is a bin, 0.54 meV wide, that stands over three combined standard errors above the dip between it and any higher one. The search starts after the first bin that lies wholly above 0.1 THz, and at most the ten highest are listed.
| Energy (meV) | THz | S (fm² per meV and atom) | Standard error of S over ten batches of directions |
| --- | --- | --- | --- |
| 3.0 | 0.72 | 0.6355 | ±0.0332 |
| 4.1 | 0.98 | 0.5790 | ±0.0269 |
| 9.0 | 2.17 | 0.4820 | ±0.0145 |
| 18.7 | 4.53 | 0.4131 | ±0.0150 |
| 19.8 | 4.79 | 0.5028 | ±0.0118 |
| 22.0 | 5.32 | 0.1772 | ±0.0127 |
| 28.0 | 6.76 | 0.1601 | ±0.0057 |
| 32.3 | 7.81 | 0.1270 | ±0.0041 |
| 38.3 | 9.26 | 0.0962 | ±0.0019 |

Limits and warnings
The bars cover the sampling alone. Incoherent scattering, absorption, scattering by several phonons and the modes' widths are left out, as is which Q and E an instrument can reach.
In S1264 52% of the rms force at 600 K isn't harmonic, so its values at that temperature and above are rough.
For K in S1264 67% of the rms force isn't harmonic at 300 K, so that element's motion is rough from there.
No separate long-range electric term is added to the phonons, so the splitting of longitudinal from transverse optical modes is missing at Γ and rough near it.
The potential has no spins, and magnetic scattering is left out.

Wall time and hardware
The phonons, the pair distributions and the neutron spectra together, in the learned potential, for S1264 (30 atoms in the cell): 11 s on one H100 and 20 CPU cores, both shared with up to five other calculations.
